# More states and competing phases in DFT: Na3Hg2HN6O19

DFT here is VASP in r²SCAN+rVV10.

O, as DFT relaxed it:
C2/m; a 5.628, b 3.272, c 4.215, α 90.0, β 121.6, γ 90.0
O 4i 0.521 0.500 0.156
O–O contacts of 1.21 Å.

The relaxation of O on the coarser k-mesh, printed by the script:
step  energy/eV  volume/Å³  force/(eV/Å)  pressure/GPa  cycles
   1    -11.602     37.096        1.6861          -3.3      19
   2   -11.6032     36.359        1.6812        -3.323      12
   3   -11.6108     32.084        1.4125         -2.62      13
   4  -11.61164     31.813        1.3278         3.004      12
   5  -11.62405     36.474        0.3525        -0.935      14
   6  -11.62739     34.811        0.1658        -0.515      12
   7  -11.62689     31.366        0.0635          0.44      13
   8  -11.63092     33.064        0.2554        -0.515      13
   9  -11.63252     32.194          0.31        -0.506      11
  10  -11.63317      32.34        0.2846         0.635      12
  11  -11.63546     32.888        0.1296        -0.302      12
  12  -11.63578     32.996        0.1049        -0.259      11
  13  -11.63597     33.188        0.0408        -0.013      12
  14  -11.63599     33.132        0.0681        -0.212      12
  15  -11.63602     33.067        0.0033        -0.077      12

VASP's OSZICAR for O, on the final 13×12×9 k-mesh:
       N       E                     dE             d eps       ncg     rms          rms(c)
DAV:   1     0.924235647541E+02    0.92424E+02   -0.62849E+03 53452   0.767E+02
DAV:   2    -0.907791210461E+01   -0.10150E+03   -0.86574E+02 66642   0.289E+02
DAV:   3    -0.157691580468E+02   -0.66912E+01   -0.65895E+01 77135   0.691E+01
DAV:   4    -0.158821617961E+02   -0.11300E+00   -0.11291E+00 70098   0.115E+01
DAV:   5    -0.158847938028E+02   -0.26320E-02   -0.26316E-02 74327   0.192E+00
DAV:   6    -0.158848736422E+02   -0.79839E-04   -0.79832E-04 71868   0.349E-01    0.607E+00
DAV:   7    -0.115517172039E+02    0.43332E+01   -0.76151E-01 62070   0.124E+01    0.411E+00
DAV:   8    -0.116418191505E+02   -0.90102E-01   -0.29687E-01 72993   0.553E+00    0.193E+00
DAV:   9    -0.116138669976E+02    0.27952E-01   -0.87754E-02 82262   0.281E+00    0.983E-01
DAV:  10    -0.116348088133E+02   -0.20942E-01   -0.29323E-02 63256   0.196E+00    0.320E-01
DAV:  11    -0.116356508502E+02   -0.84204E-03   -0.21245E-03 70067   0.524E-01    0.127E-01
DAV:  12    -0.116357506464E+02   -0.99796E-04   -0.32597E-04 62289   0.226E-01    0.687E-02
DAV:  13    -0.116358714307E+02   -0.12078E-03   -0.10593E-04 60684   0.107E-01    0.123E-02
DAV:  14    -0.116358758761E+02   -0.44454E-05   -0.63748E-06 76452   0.201E-02    0.783E-03
DAV:  15    -0.116358775568E+02   -0.16807E-05   -0.58867E-06 61994   0.245E-02    0.395E-03
DAV:  16    -0.116358774817E+02    0.75140E-07   -0.82432E-07 63200   0.829E-03
   1 F= -.11635877E+02 E0= -.11635877E+02  d E =-.855433E-19  mag=     2.0000

HgNO3, as DFT relaxed it:
P21; a 6.227, b 8.225, c 11.466, α 90.0, β 93.7, γ 90.0
Hg 2a 0.174 0.333 0.360
Hg 2a 0.201 0.947 0.676
Hg 2a 0.356 0.987 0.092
Hg 2a 0.731 0.991 0.191
N 2a 0.005 0.846 0.939
N 2a 0.088 0.860 0.336
N 2a 0.450 0.608 0.175
N 2a 0.490 0.615 0.555
O 2a 0.176 0.301 0.098
O 2a 0.174 0.794 0.900
O 2a 0.020 0.956 0.020
O 2a 0.267 0.832 0.381
O 2a 0.073 0.274 0.654
O 2a 0.062 0.994 0.272
O 2a 0.272 0.660 0.142
O 2a 0.617 0.635 0.123
O 2a 0.468 0.521 0.269
O 2a 0.639 0.622 0.489
O 2a 0.336 0.523 0.544
O 2a 0.503 0.713 0.645
Hg has 1 to 3 O at 2.21–2.67 Å; N has 3 O at 1.22–1.32 Å.

The relaxation of HgNO3 on the coarser k-mesh, printed by the script:
step   energy/eV  volume/Å³  force/(eV/Å)  pressure/GPa  cycles
   1  -614.18381    645.689        0.2401        -1.293       8
   2  -614.30215    632.856        0.2454        -1.035      12
   3  -614.44697    616.047        0.2205        -0.645      11
   4  -614.53084    600.367        0.1385        -0.366      12
   5  -614.54723    586.263        0.1738         0.078      12
   6  -614.52039    579.217         0.492         0.165      11
   7  -614.56375    587.467        0.0943        -0.033      10
   8   -614.5637    587.285        0.1525        -0.172      11
   9  -614.56489    585.267        0.0971         0.027      12
  10   -614.5676    585.053        0.0612         -0.01      12
  11     -614.57    586.015        0.0269        -0.089      12

VASP's OSZICAR for HgNO3, on the final 4×3×2 k-mesh:
       N       E                     dE             d eps       ncg     rms          rms(c)
DAV:   1    -0.614704666391E+03   -0.61470E+03   -0.72996E+00  6648   0.201E+01    0.368E+00
DAV:   2    -0.614612354881E+03    0.92312E-01   -0.63980E-01  7584   0.506E+00    0.161E+00
DAV:   3    -0.614616127310E+03   -0.37724E-02   -0.97540E-02  7968   0.131E+00    0.754E-01
DAV:   4    -0.614615846708E+03    0.28060E-03   -0.15786E-02  8000   0.744E-01    0.320E-01
DAV:   5    -0.614615099135E+03    0.74757E-03   -0.20208E-03  7888   0.242E-01    0.779E-02
DAV:   6    -0.614615097501E+03    0.16336E-05   -0.87058E-04  7584   0.108E-01    0.387E-02
DAV:   7    -0.614615095234E+03    0.22668E-05   -0.61346E-05  5072   0.473E-02
   1 F= -.61461510E+03 E0= -.61461510E+03  d E =-.624534E-33

Hg2NO4, as DFT relaxed it:
P21/c; a 5.534, b 6.648, c 11.406, α 90.0, β 100.7, γ 90.0
Hg 4e 0.503 0.185 0.261
Hg 4e 0.824 0.518 0.556
N 4e 0.949 0.025 0.637
O 4e 0.033 0.371 0.796
O 4e 0.515 0.947 0.145
O 4e 0.742 0.397 0.103
O 4e 0.137 0.406 0.106
Hg has 1 or 2 O at 2.06–2.16 Å; N has 3 O at 1.24–1.27 Å.

The relaxation of Hg2NO4 on the coarser k-mesh, printed by the script:
step   energy/eV  volume/Å³  force/(eV/Å)  pressure/GPa  cycles
   1  -529.46046    429.489        0.1586        -1.384       9
   2  -529.51493    420.933        0.1758        -0.643      11
   3  -529.54983    413.258        0.1851        -0.231      12
   4  -529.55211    408.845        0.0868         0.417      11
   5  -529.56408     412.81        0.0543        -0.019      11
   6  -529.56299     412.35        0.0304        -0.028      12

VASP's OSZICAR for Hg2NO4, on the final 4×4×2 k-mesh:
       N       E                     dE             d eps       ncg     rms          rms(c)
DAV:   1    -0.529650992236E+03   -0.52965E+03   -0.53550E+00  7640   0.183E+01    0.344E+00
DAV:   2    -0.529591241225E+03    0.59751E-01   -0.43903E-01  9504   0.479E+00    0.171E+00
DAV:   3    -0.529592104647E+03   -0.86342E-03   -0.59976E-02  9568   0.158E+00    0.751E-01
DAV:   4    -0.529591619702E+03    0.48494E-03   -0.47838E-03  9016   0.506E-01    0.343E-01
DAV:   5    -0.529591726497E+03   -0.10679E-03   -0.11620E-03  9288   0.177E-01    0.102E-01
DAV:   6    -0.529591725395E+03    0.11026E-05   -0.28450E-04  8424   0.104E-01    0.349E-02
DAV:   7    -0.529591723423E+03    0.19716E-05   -0.45371E-05  6392   0.588E-02
   1 F= -.52959172E+03 E0= -.52959172E+03  d E =-.663262E-96

Hg3HN2O7, as DFT relaxed it:
P21/c; a 8.105, b 10.083, c 10.137, α 90.0, β 113.9, γ 90.0
Hg 4e 0.353 0.462 0.401
Hg 4e 0.207 0.919 0.251
Hg 4e 0.162 0.168 0.232
H 4e 0.101 0.424 0.155
N 4e 0.180 0.673 0.090
N 4e 0.592 0.808 0.411
O 4e 0.187 0.693 0.218
O 4e 0.170 0.769 0.011
O 4e 0.183 0.557 0.051
O 4e 0.113 0.380 0.244
O 4e 0.533 0.817 0.276
O 4e 0.751 0.765 0.481
O 4e 0.495 0.836 0.476
Hg has 1 or 4 O at 2.13–2.74 Å; H has 1 O at 0.98 Å; N has 3 O at 1.24–1.29 Å.

The relaxation of Hg3HN2O7 on the coarser k-mesh, printed by the script:
step   energy/eV  volume/Å³  force/(eV/Å)  pressure/GPa  cycles
   1  -854.41973    872.565        0.4471        -1.626       9
   2  -854.63434    855.344        0.4628        -1.424      12
   3  -854.81505     840.68        0.4789        -1.223      12
   4  -854.97945    826.965        0.4589        -1.119      12
   5  -855.11398    814.135        0.4356        -0.946      11
   6  -855.24736    799.987        0.3727        -0.829      11
   7  -855.34011    787.002        0.3199          -0.6      11
   8  -855.41046    773.691        0.2034        -0.385      11
   9  -855.43426    760.111        0.1153         -0.16      12
  10  -855.41404    750.385        0.5751        -0.166      13
  11  -855.43857    755.593        0.1528         0.163      11
  12  -855.44802    757.849        0.1314        -0.099      12
  13  -855.44771    758.154        0.0609          -0.1      11
  14  -855.44947    757.283        0.0784        -0.147      12
  15     -855.45    756.235        0.0692         0.004      11
  16  -855.45095    756.649        0.0414        -0.067      12
  17  -855.45109    757.271        0.0365        -0.078      12

VASP's OSZICAR for Hg3HN2O7, on the final 3×3×3 k-mesh:
       N       E                     dE             d eps       ncg     rms          rms(c)
DAV:   1    -0.855566635434E+03   -0.85557E+03   -0.90414E+00  7270   0.187E+01    0.412E+00
DAV:   2    -0.855450617840E+03    0.11602E+00   -0.76828E-01  8420   0.494E+00    0.202E+00
DAV:   3    -0.855455375108E+03   -0.47573E-02   -0.12534E-01  8660   0.135E+00    0.906E-01
DAV:   4    -0.855454836331E+03    0.53878E-03   -0.20712E-02  8660   0.743E-01    0.359E-01
DAV:   5    -0.855453912376E+03    0.92396E-03   -0.27358E-03  8560   0.252E-01    0.988E-02
DAV:   6    -0.855453948073E+03   -0.35697E-04   -0.89625E-04  8310   0.953E-02    0.410E-02
DAV:   7    -0.855453951489E+03   -0.34160E-05   -0.60238E-05  5670   0.472E-02
   1 F= -.85545395E+03 E0= -.85545395E+03  d E =-.363485E-11

HNO3, as DFT relaxed it:
P21/c; a 7.284, b 8.355, c 7.819, α 90.0, β 122.1, γ 90.0
H 4e 0.024 0.539 0.752
H 4e 0.494 0.800 0.718
N 4e 0.015 0.764 0.736
N 4e 0.485 0.576 0.723
O 4e 0.886 0.760 0.787
O 4e 0.085 0.883 0.699
O 4e 0.096 0.624 0.717
O 4e 0.611 0.583 0.903
O 4e 0.403 0.454 0.623
O 4e 0.421 0.712 0.615
H has 1 O at 1.01 Å; N has 3 O at 1.21–1.35 Å.

The relaxation of HNO3 on the coarser k-mesh, printed by the script:
step   energy/eV  volume/Å³  force/(eV/Å)  pressure/GPa  cycles
   1  -257.00439    499.037        0.1832        -0.962       8
   2  -257.08541    489.117        0.2084        -0.851       9
   3  -257.19338    476.242        0.2327        -0.782       9
   4  -257.28815    464.095        0.2488        -0.676       9
   5  -257.37737    452.259        0.2501        -0.575       9
   6  -257.45804    440.587        0.2327        -0.474       9
   7   -257.5244    429.139        0.2078        -0.366       9
   8  -257.57214    417.956        0.1492        -0.251       9
   9  -257.59486    407.148        0.1347        -0.142       9
  10  -257.58264    397.169        0.1536        -0.052       9
  11  -257.59938    402.447        0.0494        -0.119      10
  12  -257.59777    402.264        0.0715        -0.146       9
  13  -257.60002    402.968        0.0126        -0.202       9

VASP's OSZICAR for HNO3, on the final 4×4×3 k-mesh:
       N       E                     dE             d eps       ncg     rms          rms(c)
DAV:   1    -0.257613244431E+03   -0.25761E+03   -0.40400E+00  6580   0.202E+01    0.192E+00
DAV:   2    -0.257595068671E+03    0.18176E-01   -0.35190E-01  9190   0.439E+00    0.903E-01
DAV:   3    -0.257598011914E+03   -0.29432E-02   -0.31184E-02  8960   0.945E-01    0.457E-01
DAV:   4    -0.257598469465E+03   -0.45755E-03   -0.25136E-03  9180   0.371E-01    0.130E-01
DAV:   5    -0.257598525516E+03   -0.56051E-04   -0.40009E-04  8990   0.125E-01    0.285E-02
DAV:   6    -0.257598532946E+03   -0.74297E-05   -0.79799E-05  8010   0.447E-02
   1 F= -.25759853E+03 E0= -.25759853E+03  d E =-.301066E-18

H3NO4, as DFT relaxed it:
Pna21; a 6.061, b 8.445, c 5.387, α 90.0, β 90.0, γ 90.0
H 4a 0.110 0.862 0.410
H 4a 0.081 0.747 0.658
H 4a 0.117 0.669 0.375
N 4a 0.201 0.592 0.981
O 4a 0.214 0.539 0.198
O 4a 0.281 0.516 0.805
O 4a 0.107 0.722 0.942
O 4a 0.046 0.758 0.474
H has 1 O at 1.02 Å; N has 3 O at 1.25 Å.

The relaxation of H3NO4 on the coarser k-mesh, printed by the script:
step   energy/eV  volume/Å³  force/(eV/Å)  pressure/GPa  cycles
   1  -192.63546    302.863        0.1469        -0.431       8
   2  -192.67145    296.842        0.1539        -0.281      10
   3  -192.70505    292.316        0.1513        -0.187      10
   4  -192.73362    288.125        0.1364        -0.149      10
   5  -192.75706    284.431         0.102        -0.149      10
   6  -192.77553    280.763        0.0751        -0.109      10
   7  -192.78666    277.519        0.0422        -0.242      10
   8  -192.78456    273.942        0.0836        -0.002      10
   9  -192.78829    275.711          0.02        -0.196      10

VASP's OSZICAR for H3NO4, on the final 4×4×3 k-mesh:
       N       E                     dE             d eps       ncg     rms          rms(c)
DAV:   1    -0.192781195778E+03   -0.19278E+03   -0.28442E+00  4088   0.183E+01    0.130E+00
DAV:   2    -0.192788648742E+03   -0.74530E-02   -0.17055E-01  5696   0.241E+00    0.720E-01
DAV:   3    -0.192788667567E+03   -0.18825E-04   -0.71149E-03  5976   0.627E-01    0.237E-01
DAV:   4    -0.192788889042E+03   -0.22148E-03   -0.10306E-03  6144   0.219E-01    0.420E-02
DAV:   5    -0.192788914765E+03   -0.25722E-04   -0.63914E-05  4872   0.448E-02    0.153E-02
DAV:   6    -0.192788921273E+03   -0.65087E-05   -0.80460E-06  3640   0.197E-02
   1 F= -.19278892E+03 E0= -.19278892E+03  d E =-.400113E-28

H7NO6, as DFT relaxed it:
P212121; a 3.281, b 9.340, c 14.459, α 90.0, β 90.0, γ 90.0
H 4a 0.291 0.573 0.696
H 4a 0.948 0.469 0.666
H 4a 0.352 0.788 0.384
H 4a 0.060 0.681 0.334
H 4a 0.343 0.590 0.445
H 4a 0.393 0.412 0.461
H 4a 0.324 0.518 0.551
N 4a 0.177 0.273 0.333
O 4a 0.023 0.389 0.309
O 4a 0.190 0.169 0.278
O 4a 0.323 0.258 0.413
O 4a 0.112 0.551 0.643
O 4a 0.461 0.508 0.488
O 4a 0.171 0.706 0.395
H has 1 O at 0.98–1.06 Å; N has 3 O at 1.25–1.26 Å.

The relaxation of H7NO6 on the coarser k-mesh, printed by the script:
step   energy/eV  volume/Å³  force/(eV/Å)  pressure/GPa  cycles
   1  -319.03219    512.297        0.1345        -1.386       7
   2  -319.10334    504.048        0.1363        -1.252      10
   3  -319.15862    497.011         0.129         -1.13      10
   4  -319.20761    490.582          0.12        -1.067      10
   5  -319.24776    484.571        0.1126        -0.984      10
   6  -319.28557    478.661        0.1025        -0.906      10
   7  -319.31882     472.74        0.0919         -0.83      10
   8  -319.34733    466.777         0.077        -0.724      10
   9  -319.37232    460.401         0.067        -0.647      10
  10  -319.39165     454.12        0.0507        -0.454      10
  11   -319.4007    446.859        0.0869        -0.386      10
  12  -319.40139    443.148         0.035        -0.176      10

VASP's OSZICAR for H7NO6, on the final 7×3×2 k-mesh:
       N       E                     dE             d eps       ncg     rms          rms(c)
DAV:   1    -0.319400888424E+03   -0.31940E+03   -0.39005E+00  5630   0.164E+01    0.166E+00
DAV:   2    -0.319401563514E+03   -0.67509E-03   -0.28127E-01  8170   0.306E+00    0.879E-01
DAV:   3    -0.319403212791E+03   -0.16493E-02   -0.20961E-02  8170   0.589E-01    0.392E-01
DAV:   4    -0.319403406360E+03   -0.19357E-03   -0.20603E-03  8430   0.345E-01    0.850E-02
DAV:   5    -0.319403375226E+03    0.31134E-04   -0.48088E-04  8160   0.127E-01    0.209E-02
DAV:   6    -0.319403385508E+03   -0.10282E-04   -0.82073E-05  6900   0.368E-02
   1 F= -.31940339E+03 E0= -.31940339E+03  d E =-.596080E-21

H2O, as DFT relaxed it:
Cmc21; a 4.372, b 7.630, c 7.105, α 90.0, β 90.0, γ 90.0
H 4a 0.500 0.663 0.302
H 4a 0.500 0.539 0.481
H 8b 0.182 0.767 0.517
O 4a 0.500 0.663 0.441
O 4a 0.000 0.831 0.564
H has 1 O at 0.99 Å.

The relaxation of H2O on the coarser k-mesh, printed by the script:
step  energy/eV  volume/Å³  force/(eV/Å)  pressure/GPa  cycles
   1  -63.08097    115.137          0.06         0.472       7
   2   -63.0848    117.455        0.0548          0.08      10
   3  -63.08532    117.942        0.0105        -0.114       9
   4  -63.08541    118.516        0.0128        -0.241       9

VASP's OSZICAR for H2O, on the final 6×6×3 k-mesh:
       N       E                     dE             d eps       ncg     rms          rms(c)
DAV:   1    -0.630840471023E+02   -0.63084E+02   -0.77635E-01  2688   0.952E+00    0.685E-01
DAV:   2    -0.630844323397E+02   -0.38524E-03   -0.19281E-02  3568   0.804E-01    0.375E-01
DAV:   3    -0.630847830671E+02   -0.35073E-03   -0.95577E-04  3184   0.193E-01    0.127E-01
DAV:   4    -0.630849670562E+02   -0.18399E-03   -0.28854E-04  3584   0.969E-02    0.163E-02
DAV:   5    -0.630849896169E+02   -0.22561E-04   -0.18580E-05  3344   0.360E-02    0.429E-03
DAV:   6    -0.630849916171E+02   -0.20002E-05   -0.23607E-06  2928   0.905E-03
   1 F= -.63084992E+02 E0= -.63084992E+02  d E =-.839638E-17

HgH4N2O8, as DFT relaxed it:
P21/c; a 5.431, b 6.130, c 10.009, α 90.0, β 102.8, γ 90.0
Hg 2a 0.000 0.500 0.500
H 4e 0.863 0.135 0.391
H 4e 0.623 0.217 0.446
N 4e 0.236 0.148 0.294
O 4e 0.378 0.116 0.216
O 4e 0.006 0.096 0.260
O 4e 0.318 0.234 0.411
O 4e 0.810 0.195 0.473
Hg has 2 O at 2.12 Å; H has 1 O at 0.99–1.00 Å; N has 3 O at 1.24–1.27 Å.

The relaxation of HgH4N2O8 on the coarser k-mesh, printed by the script:
step   energy/eV  volume/Å³  force/(eV/Å)  pressure/GPa  cycles
   1   -272.1355      337.2        0.1852        -0.973       8
   2  -272.17811    330.497        0.1889        -0.639      10
   3  -272.23842      324.2        0.1332        -0.364      10
   4   -272.2688    321.741        0.1034        -0.323      10
   5  -272.28126    319.259        0.0958         0.115       9
   6  -272.28505    319.315        0.1222         -0.29      10
   7  -272.28923    319.406        0.0609        -0.151      11
   8  -272.29115    319.925        0.0448        -0.134      11
   9  -272.29504    321.102        0.0749        -0.246      10
  10  -272.29665    321.536        0.0405        -0.175      10
  11  -272.29812    322.097        0.0915        -0.218      11
  12  -272.30729    322.802        0.0986        -0.261      10
  13  -272.31336    323.213        0.1328        -0.282      10
  14  -272.32106    323.466        0.1287        -0.254      10
  15  -272.32842    323.568        0.1077        -0.187      10
  16  -272.33588    323.715           0.1        -0.161      10
  17  -272.34174    323.889        0.0629        -0.089      10
  18  -272.34466    324.286          0.09        -0.191      10
  19  -272.33963    324.447        0.2549         0.118      11
  20  -272.34539    324.385        0.0501        -0.077      11
  21  -272.34626    324.992        0.0664        -0.116      11
  22  -272.34658    324.907        0.0292        -0.141      11

VASP's OSZICAR for HgH4N2O8, on the final 5×4×3 k-mesh:
       N       E                     dE             d eps       ncg     rms          rms(c)
DAV:   1    -0.272361120896E+03   -0.27236E+03   -0.35337E+00  7185   0.180E+01    0.212E+00
DAV:   2    -0.272356956830E+03    0.41641E-02   -0.23115E-01  9180   0.355E+00    0.128E+00
DAV:   3    -0.272357565998E+03   -0.60917E-03   -0.18362E-02  8820   0.895E-01    0.549E-01
DAV:   4    -0.272357724221E+03   -0.15822E-03   -0.21349E-03  9630   0.337E-01    0.129E-01
DAV:   5    -0.272357810072E+03   -0.85851E-04   -0.40422E-04  8790   0.122E-01    0.293E-02
DAV:   6    -0.272357821352E+03   -0.11280E-04   -0.28628E-05  6750   0.440E-02    0.186E-02
DAV:   7    -0.272357825823E+03   -0.44717E-05   -0.10276E-05  5250   0.241E-02
   1 F= -.27235783E+03 E0= -.27235783E+03  d E =-.304209E-27

HgH8N2O10, as DFT relaxed it:
Fdd2; a 5.717, b 25.468, c 10.633, α 90.0, β 90.0, γ 90.0
Hg 8a 0.750 0.250 0.738
H 16b 0.234 0.060 0.797
H 16b 0.291 0.000 0.775
H 16b 0.888 0.166 0.911
H 16b 0.100 0.201 0.869
N 16b 0.397 0.160 0.747
O 16b 0.380 0.202 0.809
O 16b 0.583 0.151 0.687
O 16b 0.231 0.129 0.745
O 16b 0.270 0.027 0.840
O 16b 0.939 0.203 0.903
Hg has 8 O at 2.31–2.74 Å; H has 1 O at 0.98–0.99 Å; N has 3 O at 1.24–1.26 Å.

The relaxation of HgH8N2O10 on the coarser k-mesh, printed by the script:
step   energy/eV  volume/Å³  force/(eV/Å)  pressure/GPa  cycles
   1  -335.43049    428.679        0.2029        -1.875       8
   2  -335.52333    420.594        0.2053        -1.603      11
   3  -335.62571    410.148        0.1646         -1.13      11
   4  -335.68749    401.664        0.1333        -0.896      11
   5  -335.73136    389.628        0.0638        -0.272      10
   6  -335.72464    384.719        0.1134         0.082      10
   7  -335.72669    385.291        0.2584        -0.371      11
   8  -335.73015    385.053        0.1067          0.03      11
   9  -335.73344    386.077        0.0492        -0.162      11
  10  -335.73436     387.05        0.0153        -0.201      11

VASP's OSZICAR for HgH8N2O10, on the final 5×5×2 k-mesh:
       N       E                     dE             d eps       ncg     rms          rms(c)
DAV:   1    -0.335733487249E+03   -0.33573E+03   -0.42268E+00  6160   0.175E+01    0.213E+00
DAV:   2    -0.335735068898E+03   -0.15816E-02   -0.25133E-01  8256   0.313E+00    0.148E+00
DAV:   3    -0.335736228835E+03   -0.11599E-02   -0.20861E-02  8376   0.750E-01    0.626E-01
DAV:   4    -0.335736410601E+03   -0.18177E-03   -0.17781E-03  8304   0.338E-01    0.144E-01
DAV:   5    -0.335736463777E+03   -0.53176E-04   -0.55838E-04  7720   0.141E-01    0.360E-02
DAV:   6    -0.335736475631E+03   -0.11854E-04   -0.52728E-05  6512   0.473E-02
   1 F= -.33573648E+03 E0= -.33573648E+03  d E =-.907093E-72
